# Thermal conductivity of the lattice: FrMnCl3, polymorph S15

The nominal charges in FrMnCl3 are Fr +1, Mn +2 and Cl -1.

Thermal conductivity of the lattice of polymorph S15, from three-phonon and isotope scattering in PET-MAD (phono3py, relaxation times, with the terms between branches)
| T (K) | Mean over directions (W/(m K)) | Share from coherence between branches |
| --- | --- | --- |
| 100 | 0.308 | 29% |
| 200 | 0.240 | 54% |
| 300 | 0.223 | 67% |
| 600 | 0.215 | 82% |
| 900 | 0.217 | 88% |

At 300 K, in W/(m K)
| Mean | Error bar | Along a | Along b | Along c | Mean with 30 nm grains |
| --- | --- | --- | --- | --- | --- |
| 0.223 | ±0.015 | 0.202 | 0.184 | 0.226 | 0.216 |

Sources of the error bar of S15, added in quadrature
| Source | Arithmetic | Change (W/(m K)) |
| --- | --- | --- |
| Mesh, carried on to an endless one | (0.223 − 0.218)/(∛(294/125) − 1) | 0.015 |
| Range of the constants | 0.219 − 0.218 | 0.001 |

Diffusivity κ/C and effusivity √(κC) of S15, from the mean conductivity and the harmonic heat capacity
| T (K) | κ (W/(m K)) | C (MJ/(m³ K)) | Diffusivity (mm²/s) | Effusivity (W √s/(m² K)) |
| --- | --- | --- | --- | --- |
| 100 | 0.308 | 0.944 | 0.326 | 540 |
| 300 | 0.223 | 1.35 | 0.165 | 550 |
| 600 | 0.215 | 1.43 | 0.150 | 550 |

The modes of S15 at 300 K, with medians weighted by the heat carried as particles
| Median frequency (THz) | Speed (km/s) | Lifetime (ps) | Mean free path (nm) |
| --- | --- | --- | --- |
| 0.7 | 1.13 | 1.9 | 2.0 |

Anharmonicity of S15
| T (K) | Width ÷ frequency, capped at 100%, mean by heat capacity | Heat capacity in overdamped modes | Anharmonic share of the rms force |
| --- | --- | --- | --- |
| 100 | 2.8% | 0.0% | 33% |
| 300 | 7.6% | 0.0% | 36% |
| 600 | 14.8% | 0.0% | 42% |

Limits and warnings
The bar is the mean's alone, and covers the mesh and the range of the third-order constants, but those constants weren't tested against DFT for S15. It doesn't cover the harmonic supercell's size, four-phonon scattering, the shift of frequencies with temperature or defects, which may matter more. The values along a, b and c understate the anisotropy: on the same mesh the principal values of S15 at 300 K are 0.144, 0.184 and 0.342 W/(m K).
For these phonons DFT's structure of S15 was relaxed afresh in PET-MAD, which changed it by −9.1% in volume and up to 1.12 Å in an atom's place. The phonons are those of the result, which can differ from the search's structure too.
The potential has no spins, so magnetic order, its heat capacity and its coupling to the lattice are left out.
In S15 42% of the rms force at 600 K isn't harmonic, so its values at that temperature and above are rough.
For Fr in S15 47% of the rms force isn't harmonic at 100 K, so that element's motion is rough from there.
No separate long-range electric term is added to the phonons, so the splitting of longitudinal from transverse optical modes is missing at Γ and rough near it.
The values are for a perfect crystal, and assume that the phase survives at each temperature.

Potential
The potential here is PET-MAD (pet-mad-s v1.6.0), an open one that learned r²SCAN and covers these elements. It has no spin–orbit coupling, and no bar covers that. Fr is given a mass of 223.02, and the heat and damage of radioactive decay are left out.

Wall time and hardware
The test of anharmonicity, the third-order constants and phono3py's three runs, in PET-MAD, for S15 (20 atoms in the cell): 1,696 s on 60 CPU cores, of which the potential used 32.




Further known sources of error: the Lorentzian lines, which overstate the terms between branches.